# Ordering by a cluster expansion and Monte Carlo: Na9CaCu9Hg6Pd2Br36

DFT here is VASP in r²SCAN+rVV10.

## The cells

The lattice of Na9CaCu9Hg6Pd2Br36 (F3), in its primitive cell (Å, degrees and fractional coordinates), with the shared sites' fillings Ca 0.111, Pd 0.222, Hg 0.667
P1; a 11.831, b 12.425, c 14.329, α 106.4, β 104.2, γ 111.3
Na 0.899 0.079 0.867
Na 0.896 0.406 0.876
Na 0.398 0.580 0.864
Na 0.218 0.726 0.527
Na 0.740 0.926 0.523
Na 0.725 0.256 0.516
Na 0.905 0.736 0.852
Na 0.559 0.061 0.169
Na 0.240 0.398 0.512
Ca/Pd/Hg 0.553 0.734 0.189
Cu 0.543 0.620 0.449
Cu 0.511 0.129 0.871
Cu 0.219 0.121 0.679
Cu 0.494 0.371 0.330
Cu 0.584 0.406 0.060
Cu 0.159 0.419 0.204
Cu 0.189 0.374 0.942
Cu 0.172 0.120 0.202
Cu 0.185 0.687 0.943
Br 0.013 0.991 0.017
Br 0.792 0.152 0.693
Br 0.481 0.797 0.522
Br 0.996 0.989 0.537
Br 0.026 0.333 0.022
Br 0.794 0.475 0.700
Br 0.479 0.140 0.535
Br 0.982 0.308 0.528
Br 0.019 0.669 0.022
Br 0.796 0.824 0.694
Br 0.491 0.462 0.501
Br 0.965 0.650 0.539
Br 0.334 0.647 0.683
Br 0.107 0.788 0.353
Br 0.806 0.465 0.150
Br 0.327 0.649 0.232
Br 0.322 0.987 0.694
Br 0.113 0.128 0.349
Br 0.782 0.792 0.156
Br 0.332 0.021 0.225
Br 0.330 0.331 0.685
Br 0.112 0.466 0.356
Br 0.800 0.121 0.139
Br 0.308 0.310 0.190
Br 0.679 0.323 0.336
Br 0.437 0.489 0.032
Br 0.147 0.155 0.831
Br 0.634 0.337 0.876
Br 0.668 0.667 0.347
Br 0.427 0.796 0.039
Br 0.129 0.473 0.825
Br 0.647 0.664 0.852
Br 0.662 0.981 0.343
Br 0.464 0.166 0.028
Br 0.158 0.814 0.838
Br 0.631 0.003 0.853
Ca/Pd/Hg 0.555 0.069 0.680
Ca/Pd/Hg 0.570 0.745 0.702
Ca/Pd/Hg 0.225 0.794 0.206
Ca/Pd/Hg 0.564 0.392 0.699
Ca/Pd/Hg 0.940 0.904 0.342
Ca/Pd/Hg 0.907 0.217 0.332
Ca/Pd/Hg 0.871 0.549 0.344
Ca/Pd/Hg 0.212 0.039 0.960

The last line of VASP's OSZICAR on the fine mesh, in eV for the primitive cell
O2, 63 atoms: 1 F= -.99603460E+03 E0= -.99603460E+03  d E =-.734396E-17
O3, 63 atoms: 1 F= -.99581783E+03 E0= -.99581783E+03  d E =-.305674E-19
F3-6, 63 atoms: 1 F= -.99580647E+03 E0= -.99580606E+03  d E =-.829961E-03
O5, 63 atoms: 1 F= -.99576997E+03 E0= -.99576997E+03  d E =-.110518E-08
O6, 63 atoms: 1 F= -.99577044E+03 E0= -.99576942E+03  d E =-.205243E-02  mag=     0.0007
O7, 63 atoms: 1 F= -.99575762E+03 E0= -.99575762E+03  d E =-.957171E-05  mag=     0.0025
O8, 63 atoms: 1 F= -.99568236E+03 E0= -.99568236E+03  d E =-.178409E-15
O9, 63 atoms: 1 F= -.99563785E+03 E0= -.99563785E+03  d E =-.152580E-14
O10, 63 atoms: 1 F= -.99563738E+03 E0= -.99563738E+03  d E =-.219992E-17
O11, 63 atoms: 1 F= -.99562183E+03 E0= -.99562183E+03  d E =-.236069E-21
O12, 63 atoms: 1 F= -.99560477E+03 E0= -.99560477E+03  d E =-.172368E-13
O13, 63 atoms: 1 F= -.99557028E+03 E0= -.99557028E+03  d E =-.616769E-27
O14, 63 atoms: 1 F= -.99549435E+03 E0= -.99549435E+03  d E =-.133284E-15
O15, 63 atoms: 1 F= -.99538630E+03 E0= -.99538629E+03  d E =-.914959E-05  mag=    -0.0047

Orderings in DFT, in meV per atom from the lowest. Those without an earlier name are named O with their rank
| Ordering | Atoms | Space group | Volume (Å³/atom) | Gap in r²SCAN+rVV10 (eV) | DFT | Predicted with it left out |
| --- | --- | --- | --- | --- | --- | --- |
| F3-1 | 63 | P1 | 27.44 | 0.411 | 0.00 | 1.86 |
| O2 | 63 | P1 | 27.27 | 0.374 | 0.78 | 1.73 |
| O3 | 63 | P1 | 27.44 | 0.480 | 4.22 | 3.18 |
| F3-6 | 63 | P1 | 27.35 | 0.403 | 4.41 | 6.09 |
| O5 | 63 | P1 | 27.30 | 0.239 | 4.98 | 4.53 |
| O6 | 63 | P1 | 27.05 | 0.055 | 4.99 | 6.30 |
| O7 | 63 | P1 | 27.19 | 0.153 | 5.18 | 5.00 |
| O8 | 63 | P1 | 27.31 | 0.437 | 6.37 | 6.41 |
| O9 | 63 | P1 | 27.40 | 0.459 | 7.08 | 5.10 |
| O10 | 63 | P1 | 27.31 | 0.369 | 7.09 | 7.33 |
| O11 | 63 | P1 | 27.14 | 0.440 | 7.33 | 4.62 |
| O12 | 63 | P1 | 26.99 | 0.505 | 7.61 | 10.30 |
| O13 | 63 | P1 | 27.29 | 0.475 | 8.15 | 8.40 |
| O14 | 63 | P1 | 27.24 | 0.344 | 9.36 | 7.37 |
| O15 | 63 | P1 | 27.38 | 0.146 | 11.07 | 11.12 |

## The lowest new orderings as DFT relaxed them

## Every temperature

Canonical Monte Carlo (mchammer), cooling 16 boxes of 6×6×6 cells with 1944 shared sites, for about 83 kept sweeps at each temperature. Energies are from the lowest ordering in DFT, and ± is the standard error over the boxes. Vibrations are left out. The random limit has 10.91 meV per atom (± 1.50 over refits, for its height over the lowest ordering's fitted energy), and an entropy of 0.1212 k per atom, from which the rest is integrated. Its error grows on cooling, and can take it below zero
| T (K) | Energy (meV/atom) | Heat capacity (k per shared site) | Entropy (k/atom) | Free energy (meV/atom) |
| --- | --- | --- | --- | --- |
| 40000 | 10.71 ± 0.01 | 0.000 ± 0.000 | 0.1212 | −407.10 |
| 16000 | 10.36 ± 0.01 | 0.003 ± 0.000 | 0.1210 | −156.52 |
| 9000 | 9.89 ± 0.01 | 0.009 ± 0.001 | 0.1206 | −83.61 |
| 6000 | 9.38 ± 0.01 | 0.022 ± 0.001 | 0.1197 | −52.53 |
| 4000 | 8.62 ± 0.01 | 0.044 ± 0.002 | 0.1179 | −32.02 |
| 3000 | 7.89 ± 0.01 | 0.074 ± 0.004 | 0.1154 | −21.95 |
| 2400 | 7.20 ± 0.01 | 0.097 ± 0.006 | 0.1124 | −16.05 |
| 2000 | 6.52 ± 0.01 | 0.151 ± 0.009 | 0.1088 | −12.23 |
| 1700 | 5.88 ± 0.01 | 0.188 ± 0.008 | 0.1048 | −9.47 |
| 1450 | 5.21 ± 0.01 | 0.234 ± 0.014 | 0.0998 | −7.26 |
| 1200 | 4.40 ± 0.01 | 0.267 ± 0.010 | 0.0927 | −5.18 |
| 1050 | 3.85 ± 0.01 | 0.305 ± 0.010 | 0.0869 | −4.02 |
| 1027 | 3.75 ± 0.01 | 0.304 ± 0.009 | 0.0858 | −3.85 |
| 987 | 3.60 ± 0.00 | 0.320 ± 0.012 | 0.0841 | −3.55 |
| 948 | 3.44 ± 0.00 | 0.340 ± 0.010 | 0.0822 | −3.27 |
| 900 | 3.24 ± 0.00 | 0.347 ± 0.009 | 0.0796 | −2.94 |
| 869 | 3.10 ± 0.00 | 0.328 ± 0.009 | 0.0778 | −2.73 |
| 829 | 2.93 ± 0.00 | 0.357 ± 0.011 | 0.0755 | −2.46 |
| 780 | 2.72 ± 0.00 | 0.353 ± 0.013 | 0.0725 | −2.15 |
| 750 | 2.59 ± 0.01 | 0.335 ± 0.010 | 0.0705 | −1.97 |
| 711 | 2.42 ± 0.00 | 0.336 ± 0.010 | 0.0678 | −1.73 |
| 680 | 2.29 ± 0.00 | 0.347 ± 0.010 | 0.0656 | −1.56 |
| 632 | 2.08 ± 0.00 | 0.324 ± 0.007 | 0.0620 | −1.29 |
| 600 | 1.96 ± 0.00 | 0.313 ± 0.011 | 0.0596 | −1.12 |
| 520 | 1.64 ± 0.01 | 0.303 ± 0.015 | 0.0530 | −0.73 |
| 450 | 1.40 ± 0.01 | 0.231 ± 0.018 | 0.0471 | −0.43 |
| 390 | 1.22 ± 0.01 | 0.191 ± 0.017 | 0.0422 | −0.20 |
| 340 | 1.10 ± 0.00 | 0.174 ± 0.019 | 0.0383 | −0.03 |
| 300 | 1.02 ± 0.00 | 0.127 ± 0.020 | 0.0354 | 0.10 |
| 260 | 0.97 ± 0.00 | 0.091 ± 0.007 | 0.0333 | 0.22 |
| 225 | 0.93 ± 0.00 | 0.054 ± 0.005 | 0.0314 | 0.32 |
| 195 | 0.90 ± 0.00 | 0.044 ± 0.003 | 0.0301 | 0.40 |
| 170 | 0.89 ± 0.00 | 0.039 ± 0.003 | 0.0291 | 0.46 |
| 145 | 0.87 ± 0.00 | 0.035 ± 0.005 | 0.0280 | 0.52 |
| 125 | 0.86 ± 0.00 | 0.035 ± 0.003 | 0.0271 | 0.57 |
| 105 | 0.85 ± 0.00 | 0.033 ± 0.002 | 0.0262 | 0.62 |
| 90 | 0.85 ± 0.00 | 0.031 ± 0.002 | 0.0252 | 0.65 |
| 75 | 0.84 ± 0.00 | 0.040 ± 0.004 | 0.0241 | 0.68 |
| 62 | 0.83 ± 0.00 | 0.042 ± 0.004 | 0.0227 | 0.71 |
| 50 | 0.82 ± 0.00 | 0.047 ± 0.006 | 0.0205 | 0.73 |
| 40 | 0.81 ± 0.00 | 0.043 ± 0.007 | 0.0185 | 0.75 |

Order of Ca/Pd/Hg in those boxes. α is the Warren–Cowley parameter of a shell, with its number of neighbours: negative where unlike neighbours are commoner than by chance. The strongest wave's share of the occupations' variance, and the correlation beyond a quarter of the box along each axis (a root mean square), are near 0 without long-range order. Both leave out the order that comes from each element's preference for kinds of site, which the next table has, so they are also 0 in a crystal that is fully ordered in that way
| T (K) | α at 3.93 Å (0.444) | α at 4.08 Å (0.222) | α at 4.25 Å (1.11) | α at 4.71 Å (0.222) | α at 5.35 Å (0.889) | Strongest wave | Far along a | Far along b | Far along c |
| --- | --- | --- | --- | --- | --- | --- | --- | --- | --- |
| 40000 | −0.014 | 0.020 | 0.005 | 0.016 | 0.010 | 0.017 | 0.02 | 0.02 | 0.02 |
| 16000 | −0.017 | 0.060 | 0.012 | 0.029 | 0.014 | 0.016 | 0.02 | 0.02 | 0.02 |
| 9000 | −0.047 | 0.091 | 0.028 | 0.045 | 0.032 | 0.016 | 0.02 | 0.02 | 0.02 |
| 6000 | −0.069 | 0.128 | 0.044 | 0.080 | 0.047 | 0.016 | 0.02 | 0.02 | 0.02 |
| 4000 | −0.098 | 0.212 | 0.065 | 0.135 | 0.064 | 0.016 | 0.02 | 0.02 | 0.02 |
| 3000 | −0.130 | 0.285 | 0.100 | 0.210 | 0.093 | 0.016 | 0.02 | 0.02 | 0.02 |
| 2400 | −0.148 | 0.354 | 0.125 | 0.269 | 0.108 | 0.016 | 0.02 | 0.02 | 0.02 |
| 2000 | −0.179 | 0.425 | 0.158 | 0.341 | 0.129 | 0.016 | 0.02 | 0.02 | 0.02 |
| 1700 | −0.206 | 0.512 | 0.191 | 0.421 | 0.143 | 0.015 | 0.02 | 0.02 | 0.02 |
| 1450 | −0.229 | 0.589 | 0.226 | 0.505 | 0.157 | 0.015 | 0.02 | 0.02 | 0.02 |
| 1200 | −0.264 | 0.687 | 0.270 | 0.608 | 0.180 | 0.015 | 0.02 | 0.02 | 0.02 |
| 1050 | −0.288 | 0.762 | 0.302 | 0.693 | 0.193 | 0.015 | 0.02 | 0.02 | 0.02 |
| 1027 | −0.300 | 0.769 | 0.306 | 0.699 | 0.193 | 0.015 | 0.02 | 0.02 | 0.02 |
| 987 | −0.306 | 0.792 | 0.315 | 0.724 | 0.194 | 0.015 | 0.02 | 0.02 | 0.02 |
| 948 | −0.311 | 0.812 | 0.322 | 0.748 | 0.202 | 0.015 | 0.02 | 0.02 | 0.02 |
| 900 | −0.326 | 0.833 | 0.334 | 0.775 | 0.204 | 0.015 | 0.02 | 0.02 | 0.02 |
| 869 | −0.332 | 0.851 | 0.341 | 0.795 | 0.207 | 0.015 | 0.02 | 0.02 | 0.02 |
| 829 | −0.344 | 0.870 | 0.352 | 0.820 | 0.211 | 0.015 | 0.02 | 0.02 | 0.02 |
| 780 | −0.359 | 0.892 | 0.360 | 0.848 | 0.214 | 0.015 | 0.02 | 0.02 | 0.02 |
| 750 | −0.370 | 0.904 | 0.366 | 0.865 | 0.214 | 0.015 | 0.02 | 0.02 | 0.02 |
| 711 | −0.383 | 0.921 | 0.374 | 0.886 | 0.218 | 0.015 | 0.02 | 0.02 | 0.02 |
| 680 | −0.397 | 0.934 | 0.379 | 0.904 | 0.219 | 0.016 | 0.02 | 0.02 | 0.02 |
| 632 | −0.416 | 0.950 | 0.386 | 0.925 | 0.221 | 0.016 | 0.02 | 0.02 | 0.02 |
| 600 | −0.429 | 0.960 | 0.389 | 0.938 | 0.223 | 0.016 | 0.02 | 0.02 | 0.02 |
| 520 | −0.465 | 0.978 | 0.399 | 0.967 | 0.226 | 0.016 | 0.02 | 0.02 | 0.02 |
| 450 | −0.493 | 0.990 | 0.402 | 0.985 | 0.232 | 0.017 | 0.02 | 0.02 | 0.02 |
| 390 | −0.517 | 0.996 | 0.403 | 0.993 | 0.231 | 0.017 | 0.02 | 0.02 | 0.02 |
| 340 | −0.530 | 0.998 | 0.402 | 0.997 | 0.239 | 0.016 | 0.02 | 0.02 | 0.02 |
| 300 | −0.532 | 1.000 | 0.401 | 0.999 | 0.240 | 0.017 | 0.02 | 0.03 | 0.02 |
| 260 | −0.534 | 1.000 | 0.398 | 1.000 | 0.237 | 0.018 | 0.02 | 0.03 | 0.02 |
| 225 | −0.534 | 1.000 | 0.395 | 1.000 | 0.234 | 0.018 | 0.02 | 0.03 | 0.02 |
| 195 | −0.537 | 1.000 | 0.391 | 1.000 | 0.229 | 0.019 | 0.02 | 0.03 | 0.03 |
| 170 | −0.543 | 1.000 | 0.386 | 1.000 | 0.220 | 0.019 | 0.02 | 0.03 | 0.02 |
| 145 | −0.546 | 1.000 | 0.383 | 1.000 | 0.211 | 0.018 | 0.02 | 0.03 | 0.02 |
| 125 | −0.565 | 1.000 | 0.375 | 1.000 | 0.192 | 0.018 | 0.02 | 0.03 | 0.02 |
| 105 | −0.582 | 1.000 | 0.368 | 1.000 | 0.173 | 0.017 | 0.02 | 0.03 | 0.02 |
| 90 | −0.601 | 1.000 | 0.360 | 1.000 | 0.153 | 0.017 | 0.02 | 0.03 | 0.02 |
| 75 | −0.626 | 1.000 | 0.349 | 1.000 | 0.128 | 0.017 | 0.02 | 0.03 | 0.02 |
| 62 | −0.654 | 1.000 | 0.338 | 1.000 | 0.100 | 0.018 | 0.02 | 0.03 | 0.02 |
| 50 | −0.691 | 1.000 | 0.324 | 1.000 | 0.063 | 0.017 | 0.02 | 0.03 | 0.02 |
| 40 | −0.718 | 1.000 | 0.313 | 1.000 | 0.036 | 0.018 | 0.02 | 0.03 | 0.02 |

The three sizes side by side, as 4×4×2 / 4×4×4 / 6×6×6 cells, with about 2667 / 668 / 83 kept sweeps at each temperature. A larger box whose energy stays above a smaller one's may have fallen out of equilibrium, and its entropy is then too high
| T (K) | Energy (meV/atom) | Heat capacity (k per shared site) | Strongest wave of Ca/Pd/Hg |
| --- | --- | --- | --- |
| 40000 | 10.69 / 10.69 / 10.71 | 0.00 / 0.00 / 0.00 | 0.09 / 0.05 / 0.02 |
| 16000 | 10.36 / 10.35 / 10.36 | 0.00 / 0.00 / 0.00 | 0.09 / 0.05 / 0.02 |
| 9000 | 9.89 / 9.88 / 9.89 | 0.01 / 0.01 / 0.01 | 0.09 / 0.05 / 0.02 |
| 6000 | 9.38 / 9.39 / 9.38 | 0.02 / 0.02 / 0.02 | 0.09 / 0.05 / 0.02 |
| 4000 | 8.63 / 8.61 / 8.62 | 0.05 / 0.05 / 0.04 | 0.09 / 0.05 / 0.02 |
| 3000 | 7.88 / 7.88 / 7.89 | 0.08 / 0.08 / 0.07 | 0.09 / 0.05 / 0.02 |
| 2400 | 7.18 / 7.18 / 7.20 | 0.11 / 0.11 / 0.10 | 0.09 / 0.05 / 0.02 |
| 2000 | 6.52 / 6.52 / 6.52 | 0.15 / 0.15 / 0.15 | 0.09 / 0.05 / 0.02 |
| 1700 | 5.85 / 5.88 / 5.88 | 0.20 / 0.20 / 0.19 | 0.08 / 0.05 / 0.02 |
| 1450 | 5.22 / 5.20 / 5.21 | 0.24 / 0.24 / 0.23 | 0.08 / 0.05 / 0.02 |
| 1200 | 4.40 / 4.41 / 4.40 | 0.30 / 0.30 / 0.27 | 0.08 / 0.04 / 0.02 |
| 1050 | 3.84 / 3.83 / 3.85 | 0.32 / 0.33 / 0.31 | 0.08 / 0.04 / 0.01 |
| 1027 | 3.74 / 3.74 / 3.75 | 0.33 / 0.32 / 0.30 | 0.08 / 0.04 / 0.02 |
| 987 | 3.58 / 3.59 / 3.60 | 0.33 / 0.33 / 0.32 | 0.08 / 0.04 / 0.02 |
| 948 | 3.41 / 3.43 / 3.44 | 0.33 / 0.33 / 0.34 | 0.08 / 0.04 / 0.02 |
| 900 | 3.22 / 3.23 / 3.24 | 0.34 / 0.34 / 0.35 | 0.08 / 0.04 / 0.01 |
| 869 | 3.09 / 3.10 / 3.10 | 0.33 / 0.34 / 0.33 | 0.08 / 0.04 / 0.02 |
| 829 | 2.92 / 2.92 / 2.93 | 0.35 / 0.35 / 0.36 | 0.08 / 0.04 / 0.02 |
| 780 | 2.72 / 2.72 / 2.72 | 0.35 / 0.34 / 0.35 | 0.07 / 0.04 / 0.02 |
| 750 | 2.58 / 2.59 / 2.59 | 0.35 / 0.35 / 0.34 | 0.07 / 0.04 / 0.02 |
| 711 | 2.41 / 2.42 / 2.42 | 0.35 / 0.35 / 0.34 | 0.07 / 0.04 / 0.02 |
| 680 | 2.28 / 2.29 / 2.29 | 0.35 / 0.35 / 0.35 | 0.07 / 0.04 / 0.02 |
| 632 | 2.07 / 2.08 / 2.08 | 0.34 / 0.33 / 0.32 | 0.07 / 0.04 / 0.02 |
| 600 | 1.95 / 1.94 / 1.96 | 0.32 / 0.33 / 0.31 | 0.07 / 0.04 / 0.02 |
| 520 | 1.62 / 1.64 / 1.64 | 0.30 / 0.29 / 0.30 | 0.07 / 0.04 / 0.02 |
| 450 | 1.39 / 1.39 / 1.40 | 0.27 / 0.26 / 0.23 | 0.07 / 0.04 / 0.02 |
| 390 | 1.21 / 1.21 / 1.22 | 0.22 / 0.20 / 0.19 | 0.07 / 0.05 / 0.02 |
| 340 | 1.08 / 1.09 / 1.10 | 0.17 / 0.16 / 0.17 | 0.07 / 0.05 / 0.02 |
| 300 | 1.02 / 1.02 / 1.02 | 0.13 / 0.12 / 0.13 | 0.08 / 0.05 / 0.02 |
| 260 | 0.96 / 0.96 / 0.97 | 0.09 / 0.08 / 0.09 | 0.07 / 0.05 / 0.02 |
| 225 | 0.92 / 0.93 / 0.93 | 0.07 / 0.07 / 0.05 | 0.07 / 0.05 / 0.02 |
| 195 | 0.90 / 0.90 / 0.90 | 0.06 / 0.06 / 0.04 | 0.07 / 0.05 / 0.02 |
| 170 | 0.89 / 0.89 / 0.89 | 0.05 / 0.05 / 0.04 | 0.07 / 0.04 / 0.02 |
| 145 | 0.87 / 0.87 / 0.87 | 0.04 / 0.04 / 0.04 | 0.06 / 0.04 / 0.02 |
| 125 | 0.86 / 0.86 / 0.86 | 0.04 / 0.04 / 0.04 | 0.07 / 0.04 / 0.02 |
| 105 | 0.85 / 0.85 / 0.85 | 0.04 / 0.04 / 0.03 | 0.06 / 0.04 / 0.02 |
| 90 | 0.84 / 0.85 / 0.85 | 0.04 / 0.05 / 0.03 | 0.06 / 0.04 / 0.02 |
| 75 | 0.83 / 0.84 / 0.84 | 0.05 / 0.05 / 0.04 | 0.06 / 0.04 / 0.02 |
| 62 | 0.82 / 0.83 / 0.83 | 0.07 / 0.06 / 0.04 | 0.06 / 0.04 / 0.02 |
| 50 | 0.81 / 0.82 / 0.82 | 0.08 / 0.06 / 0.05 | 0.06 / 0.04 / 0.02 |
| 40 | 0.80 / 0.81 / 0.81 | 0.08 / 0.07 / 0.04 | 0.06 / 0.04 / 0.02 |
